# A search for the first reaction for F3-1: KH2Pb2AuO4

Its self-consistent runs, the preliminary ones and those for corrections included. Energies and band edges depend on the cutoff and k-points, and different programs and functionals share no zero
| Program | Functional | Cutoff (eV) | Cell | Å³/atom | k-points | Energy (eV) | Pressure (GPa) | Largest force (eV/Å) |
| --- | --- | --- | --- | --- | --- | --- | --- | --- |
| VASP | r2scan+rvv10 (spin) | 500 | Pb2O2 | 21.230 | 15 | −127.69111 |  | 0.1246 |
| VASP | r2scan+rvv10 | 600 | Pb2O2 | 19.864 | 9 | −127.71698 | 0.048 | 0.0000 |
| VASP | r2scan+rvv10 | 600 | Pb2O2 | 19.864 | 39 | −127.71954 | 0.023 | 0.0108 |
| VASP | r2scan+rvv10 (spin) | 500 | K4Pb4O8 | 17.769 | 14 | −323.57803 |  | 0.0906 |
| VASP | r2scan+rvv10 | 600 | K4Pb4O8 | 17.159 | 7 | −323.61507 | 0.102 | 0.0186 |
| VASP | r2scan+rvv10 | 600 | K4Pb4O8 | 17.159 | 42 | −323.62171 | 0.092 | 0.0214 |
| VASP | r2scan+rvv10 (spin) | 500 | K2H6Pb1O6 | 10.917 | 10 | −146.40908 |  | 0.1508 |
| VASP | r2scan+rvv10 | 600 | K2H6Pb1O6 | 10.611 | 6 | −146.45842 | −0.015 | 0.0266 |
| VASP | r2scan+rvv10 | 600 | K2H6Pb1O6 | 10.611 | 30 | −146.46009 | −0.145 | 0.0261 |
| VASP | r2scan+rvv10 | 600 | O1H2 | 650.000 | 1 | −15.06425 | −0.002 | 0.0013 |
| VASP | r2scan+rvv10 | 600 | O1H2 | 650.000 | 1 | −15.06426 | −0.002 | 0.0012 |
| VASP | r2scan+rvv10 (spin) | 500 | H24O12 | 7.553 | 6 | −189.25167 |  | 0.1471 |
| VASP | r2scan+rvv10 | 600 | H24O12 | 7.623 | 6 | −189.36414 | 0.038 | 0.0126 |
| VASP | r2scan+rvv10 | 600 | H24O12 | 7.623 | 16 | −189.36403 | −0.232 | 0.0126 |
| VASP | r2scan+rvv10 (spin) | 500 | H24O12 | 7.799 | 6 | −189.14530 |  | 0.1302 |
| VASP | r2scan+rvv10 | 600 | H24O12 | 7.701 | 6 | −189.29032 | 0.011 | 0.0062 |
| VASP | r2scan+rvv10 | 600 | H24O12 | 7.701 | 18 | −189.29003 | −0.193 | 0.0065 |
| VASP | r2scan+rvv10 (spin) | 500 | H8O4 | 6.227 | 12 | −63.04217 |  | 0.1829 |
| VASP | r2scan+rvv10 | 600 | H8O4 | 6.065 | 12 | −63.09342 | 0.128 | 0.0228 |
| VASP | r2scan+rvv10 | 600 | H8O4 | 6.065 | 40 | −63.09315 | −0.150 | 0.0230 |
